# The linear electro-optic effect: Ga2Sb5F21, polymorph S2

The nominal charges in Ga2Sb5F21 are Ga +3, Sb +3 and F -1.

The modes are from r²SCAN+rVV10, and the response to a field from r²SCAN, in our DFT code.

A field changes the inverse of ε∞ by r times the field, which is the linear electro-optic effect. In a field too fast for the crystal to change its shape, r has two parts. The electrons' is −4d/n⁴ along a principal axis, from the second-harmonic tensor d that was calculated with the piezoelectricity. In pm/V, with the light's pairs xx, yy, zz, yz, xz and xy as rows and the field along x, y and z as columns, it is:

```
 0.173   0.015   0.000
 0.354   0.622   0.048
 0.508   0.055  -0.060
-0.170   0.073   0.061
-0.003  -0.195   0.551
 0.015   0.388  -0.193
```

The ions' part comes from modes that both carry a dipole p and have a Raman tensor R. A field E moves the mode by p·E/ω², which changes ε∞ by 4πR/V times that. The dipoles and tensors are those calculated for the infrared and Raman spectra. Each mode gives the following to r₅₃, the largest entry of the whole, and to its own largest entry, in pm/V:

| cm⁻¹ | Symmetry | Size of p (e/√amu) | Size of R (Å²/√amu) | To r₅₃ | Its largest |
| --- | --- | --- | --- | --- | --- |
| 36.4 | A | 0.0334 | 0.194 | 0.0047 | 0.2658 |
| 46.9 | A | 0.0351 | 0.237 | 0.0950 | 0.1675 |
| 56.4 | A | 0.1306 | 0.280 | 0.3872 | 0.4945 |
| 62.2 | A | 0.1275 | 0.276 | 0.2336 | 0.4331 |
| 69.5 | A | 0.1525 | 0.212 | 0.0120 | 0.3879 |
| 69.8 | A | 0.1603 | 0.289 | -0.0108 | 0.5584 |
| 73.0 | A | 0.1043 | 0.181 | 0.0294 | 0.2434 |
| 78.1 | A | 0.1583 | 0.198 | -0.0027 | 0.2896 |
| 82.3 | A | 0.1596 | 0.218 | -0.0084 | 0.3368 |
| 87.5 | A | 0.1283 | 0.194 | 0.0636 | 0.1343 |
| 90.7 | A | 0.1045 | 0.351 | -0.0040 | 0.3398 |
| 94.3 | A | 0.1281 | 0.147 | -0.0127 | 0.1092 |
| 95.7 | A | 0.1061 | 0.218 | -0.0177 | 0.1448 |
| 101.8 | A | 0.1351 | 0.175 | 0.0491 | 0.1126 |
| 104.9 | A | 0.0527 | 0.230 | 0.0117 | 0.0574 |
| 111.8 | A | 0.1839 | 0.221 | 0.1818 | 0.1818 |
| 117.9 | A | 0.3609 | 0.353 | 0.3652 | 0.3652 |
| 122.4 | A | 0.2974 | 0.229 | 0.0533 | 0.1931 |
| 129.4 | A | 0.0785 | 0.193 | -0.0010 | 0.0587 |
| 133.5 | A | 0.1850 | 0.360 | 0.0400 | 0.1815 |
| 135.1 | A | 0.4375 | 0.359 | 0.1120 | 0.4184 |
| 143.2 | A | 0.1761 | 0.199 | 0.0329 | 0.1030 |
| 145.8 | A | 0.1352 | 0.180 | -0.0049 | 0.1010 |
| 151.1 | A | 0.6846 | 0.664 | 1.5859 | 1.5859 |
| 152.9 | A | 0.3739 | 0.328 | 0.2392 | 0.2552 |
| 157.3 | A | 0.1943 | 0.190 | 0.0510 | 0.0930 |
| 163.3 | A | 0.1062 | 0.288 | 0.0501 | 0.0799 |
| 171.6 | A | 0.4327 | 0.402 | 0.4051 | 0.4051 |
| 180.6 | A | 0.3738 | 0.321 | 0.1689 | 0.2410 |
| 182.6 | A | 0.3279 | 0.648 | 0.1399 | 0.2901 |
| 185.6 | A | 0.5948 | 0.574 | 0.1815 | 0.4614 |
| 187.0 | A | 0.5463 | 0.813 | 0.1879 | 0.6300 |
| 193.0 | A | 0.5069 | 0.325 | 0.1764 | 0.2043 |
| 194.2 | A | 0.3746 | 0.285 | -0.0031 | 0.1925 |
| 199.7 | A | 0.3437 | 0.400 | 0.0081 | 0.2288 |
| 210.9 | A | 0.3763 | 0.458 | 0.0836 | 0.2443 |
| 213.6 | A | 0.1926 | 0.270 | -0.0362 | 0.0702 |
| 216.2 | A | 0.2150 | 0.196 | 0.0093 | 0.0430 |
| 221.9 | A | 0.2865 | 0.235 | -0.0026 | 0.0539 |
| 230.6 | A | 0.3302 | 0.494 | 0.0063 | 0.1686 |
| 235.6 | A | 0.2471 | 0.445 | 0.0014 | 0.1167 |
| 237.1 | A | 0.4078 | 0.702 | 0.0170 | 0.3210 |
| 246.3 | A | 0.1049 | 0.444 | -0.0124 | 0.0482 |
| 249.5 | A | 0.3677 | 0.844 | 0.0409 | 0.3597 |
| 251.9 | A | 0.1544 | 0.455 | -0.0013 | 0.0838 |
| 257.0 | A | 0.3010 | 0.409 | 0.0584 | 0.0826 |
| 259.5 | A | 0.1989 | 0.237 | -0.0119 | 0.0359 |
| 264.9 | A | 0.3538 | 0.362 | 0.0751 | 0.1336 |
| 272.4 | A | 0.1586 | 0.392 | 0.0096 | 0.0559 |
| 279.5 | A | 0.1879 | 0.409 | -0.0011 | 0.0591 |
| 281.3 | A | 0.3718 | 0.299 | 0.0215 | 0.0748 |
| 291.3 | A | 0.2967 | 0.300 | 0.0127 | 0.0536 |
| 297.9 | A | 0.2941 | 0.315 | 0.0444 | 0.0775 |
| 300.4 | A | 0.2535 | 0.509 | 0.0426 | 0.0954 |
| 312.5 | A | 0.2897 | 0.365 | 0.0002 | 0.0869 |
| 315.8 | A | 0.3395 | 0.486 | 0.0648 | 0.0718 |
| 330.2 | A | 0.1370 | 0.328 | 0.0009 | 0.0327 |
| 337.1 | A | 0.2952 | 0.894 | -0.0019 | 0.1533 |
| 345.5 | A | 0.1551 | 0.483 | 0.0056 | 0.0333 |
| 356.5 | A | 0.4383 | 0.674 | 0.0055 | 0.1467 |
| 378.5 | A | 0.3652 | 0.516 | -0.0298 | 0.0649 |
| 402.3 | A | 0.1747 | 0.446 | -0.0003 | 0.0332 |
| 410.7 | A | 0.6789 | 1.736 | 0.0087 | 0.4076 |
| 416.1 | A | 0.7532 | 1.426 | 0.2323 | 0.3114 |
| 436.4 | A | 0.3934 | 0.849 | 0.0367 | 0.0836 |
| 453.6 | A | 0.7541 | 0.941 | 0.1258 | 0.1556 |
| 465.3 | A | 0.6226 | 1.966 | 0.0582 | 0.3171 |
| 475.9 | A | 0.2644 | 0.940 | 0.0137 | 0.0779 |
| 480.7 | A | 0.5335 | 1.061 | 0.0048 | 0.1415 |
| 495.0 | A | 0.6507 | 1.295 | 0.1736 | 0.1747 |
| 510.8 | A | 0.5364 | 1.590 | 0.0511 | 0.1863 |
| 527.1 | A | 0.2583 | 0.829 | 0.0006 | 0.0423 |
| 532.4 | A | 0.7777 | 2.017 | 0.0630 | 0.4372 |
| 540.4 | A | 0.3246 | 1.956 | -0.0077 | 0.1485 |
| 545.7 | A | 0.6845 | 2.372 | 0.0037 | 0.4074 |
| 562.4 | A | 0.4361 | 1.521 | 0.0530 | 0.1188 |
| 580.4 | A | 0.3007 | 1.153 | 0.0280 | 0.0843 |
| 590.1 | A | 0.2112 | 1.215 | -0.0051 | 0.0422 |
| 590.7 | A | 0.1355 | 1.047 | -0.0082 | 0.0212 |
| 619.3 | A | 0.2566 | 0.561 | -0.0109 | 0.0213 |
| 628.0 | A | 0.2786 | 1.353 | -0.0126 | 0.0336 |

Together with the electrons' part, the tensor at zero strain is:

```
 4.495  -0.286  -0.739
 2.097   4.974   0.274
 3.545  -0.630  -0.655
-1.557   0.433   1.637
-0.153  -1.641   6.562
 0.121   6.153  -1.982
```

So r₅₃ is 0.551 from the electrons plus 6.011 from the ions, or 6.562 pm/V. The bound on d gives an error of 0.009, an error of 0.118 Å² in each atom's Raman slopes 0.174, the tests of the frequencies 0.014 and the error of ε∞ 0.047, which is 0.181 in quadrature. A slow field also strains the crystal, which adds a part that isn't included. The light's frequency is taken as zero.

The error bars are numerical, and rounded up. They leave out the functional's own error, which is usually the larger, and all effects of temperature.
